# Optical properties: BaEuZnBr6, polymorph S326

The nominal charges in BaEuZnBr6 are Ba +2, Eu +2, Zn +2 and Br -1.

Optical properties of BaEuZnBr6 in polymorph S326
Structure: S326 (Pc), 18 atoms
Spins: collinear, with opposed sublattices, the lowest order found in this cell; U − J: Eu 5.3 eV, as calculated in VASP for this composition, chosen within the range tried to match HSE06's gap
Method: independent electrons in r²SCAN+rVV10+U, shifted by 0.05 eV to HSE06's gap
Left out: excitons, local fields (not in the ±; a field response has them), transitions that need a phonon, spin–orbit coupling in the spectrum, bands over 27 eV up, transitions within an open shell
Not in the ±: HSE06's gap may not have fully settled


VASP, static dielectric tensor before the shift
     E(ev)        X           Y           Z          XY          YZ          ZX
    0.000000    3.896477    3.954848    3.989314    0.000000    0.000000   -0.013039

VASP, HSE06's levels at the band edges (eV; both spins have the same)
 spin component 1
 k-point     7 :       0.0000    0.5000    0.5000
  band No.  band energies     occupation
     80       2.4269      1.00000
     81       2.4441      1.00000
     82       5.9249      0.00000
     83       5.9391      0.00000
 spin component 1
 k-point     1 :       0.0000    0.0000    0.0000
  band No.  band energies     occupation
     80       2.4296      1.00000
     81       2.4400      1.00000
     82       5.2518      0.00000
     83       5.9175      0.00000

Direct transitions in r²SCAN+rVV10+U, with oscillator strengths f along x, y, z
lowest: 2.762 eV at Γ, (Eu f 98%) → (Zn s 51%, Br p 24% and Br s 17%), f = 0.0019, 0.0047, 0.0016
no single one among the 20 lowest at each point (from at most the 11 highest filled bands to at most the 7 lowest empty ones) has f ≥ 0.05

First and highest prominent peaks of the mean ε₂ below 13 eV
3.28 eV: 0.19, Eu f → Zn s 51% and Eu f → Br p 31%
4.90 eV: 2.14, Br p → Zn s 38% and Br p → Br p 23%
7.14 eV: 8.24, Br p → Eu d 25% and Br p → Ba d 24%

Highest prominent peak of the loss function below 25 eV
20.5 eV: 1.56
at the end of that range it is higher, 1.96, so that peak isn't the main loss
the last 2 eV aren't reliable (no local fields, and the bands are running out)

Colour of daylight after 10 µm (CIELAB)
after the shift: L* 100, a* -2, b* 3
with no shift: L* 100, a* -4, b* 7

Values (± is the change between k-meshes, and at least the last digit)
Gap in r²SCAN+rVV10+U (eV): 2.76
Gap in HSE06 (eV): 2.81 ± 0.01
Least direct gap after the shift (eV): 2.81 ± 0.01
Gap in HSE06 with r²SCAN+U's spin–orbit change (eV): 2.54 ± 0.01
Mean electronic permittivity after the shift: 3.93 ± 0.02
Most that the missing bands could add to it, by the sum rule: 0.10
Mean permittivity with no shift: 3.95
Mean index at 589 nm: 2.042 ± 0.004
Birefringence at 589 nm without local fields: 0.026 ± 0.001
Abbe number: 22 ± 1
Energy at which absorption first reaches 1 per µm (eV): 3.16 ± 0.01
Absorption 0.5 eV above the least direct gap (1/µm): 2.2 ± 0.1
Ideal solar efficiency of a 500 nm film (%): 1.6 ± 0.1
Solar limit of a perfect absorber with the same gap (%): 7.0 ± 0.1

Wall time and hardware
r²SCAN+rVV10+U, self-consistent (for the spectrum), in VASP at 600 eV, 18 atoms of S326 (Pc), 14 k-points, 105 bands: 448 s on 60 CPU cores (Intel(R) Xeon(R) Processor)
r²SCAN+rVV10+U, dielectric function at the held density (for the spectrum), in VASP at 600 eV, 18 atoms of S326 (Pc), 8 k-points, 270 bands: 147 s on 60 CPU cores (Intel(R) Xeon(R) Processor)
r²SCAN+rVV10+U, dielectric function at the held density (for the spectrum), in VASP at 600 eV, 18 atoms of S326 (Pc), 21 k-points, 300 bands: 593 s on 60 CPU cores (Intel(R) Xeon(R) Processor)
r²SCAN+rVV10+U, dipoles at single k-points at the held density (for the spectrum), in VASP at 600 eV, 18 atoms of S326 (Pc), 2 k-points, 120 bands: 60 s on 60 CPU cores (Intel(R) Xeon(R) Processor)
r²SCAN+U, self-consistent (for HSE06's gap), in VASP at 500 eV, 18 atoms of S326 (Pc), 8 k-points, 105 bands: 171 s on 60 CPU cores (Intel(R) Xeon(R) Processor)
r²SCAN+U, continued with the band edges' points (for HSE06's gap), in VASP at 500 eV, 18 atoms of S326 (Pc), 9 k-points, 105 bands: 97 s on 60 CPU cores (Intel(R) Xeon(R) Processor)
HSE06, self-consistent from converged r²SCAN+U orbitals (for HSE06's gap), in VASP at 500 eV, 18 atoms of S326 (Pc), 9 k-points, 100 bands: 453 s on 60 CPU cores (Intel(R) Xeon(R) Processor)
r²SCAN+U, self-consistent (for the error bar of HSE06's gap), in VASP at 500 eV, 18 atoms of S326 (Pc), 2 k-points, 105 bands: 385 s on 60 CPU cores (AMD EPYC)
r²SCAN+U, continued with the band edges' points (for the error bar of HSE06's gap), in VASP at 500 eV, 18 atoms of S326 (Pc), 3 k-points, 105 bands: 146 s on 60 CPU cores (AMD EPYC)
HSE06, self-consistent from converged r²SCAN+U orbitals (for the error bar of HSE06's gap), in VASP at 500 eV, 18 atoms of S326 (Pc), 3 k-points, 100 bands: 82 s on 60 CPU cores (AMD EPYC)
r²SCAN+U, self-consistent (for the spin–orbit change), in VASP at 500 eV, 18 atoms of S326 (Pc), 8 k-points, 105 bands: 84 s on 60 CPU cores (Intel(R) Xeon(R) Processor)
r²SCAN+U, continued with the band edges' points (for the spin–orbit change), in VASP at 500 eV, 18 atoms of S326 (Pc), 9 k-points, 105 bands: 41 s on 60 CPU cores (Intel(R) Xeon(R) Processor)
Rough PBE+U steps, only to start the orbitals of spinors (for the spin–orbit change), in VASP at 500 eV, 18 atoms of S326 (Pc), 8 k-points, 210 bands: 75 s on 60 CPU cores (Intel(R) Xeon(R) Processor)
r²SCAN+U with spin–orbit coupling, self-consistent (for the spin–orbit change), in VASP at 500 eV, 18 atoms of S326 (Pc), 8 k-points, 210 bands: 137 s on 60 CPU cores (Intel(R) Xeon(R) Processor)
r²SCAN+U with spin–orbit coupling, continued with the band edges' points (for the spin–orbit change), in VASP at 500 eV, 18 atoms of S326 (Pc), 9 k-points, 210 bands: 92 s on 60 CPU cores (Intel(R) Xeon(R) Processor)

Further known sources of error: the limited number of empty bands; the electrons' incomplete convergence.
